# Tests for magnetic moments: Ra2HoIn2I13

The nominal charges in Ra2HoIn2I13 are Ra +2, Ho +3, In +3 and I -1.

Our DFT code, spin-polarised r²SCAN+U with U in eV of Ho 3.92 (matched to HSE06), polymorph F1 (state F1-1), seeded moments: free atoms (some lines and columns)
Crystal: 36 atoms, lattice volume = 1697.479 Å³
Starting moments: Σ|m| = 8 μB on 2 of 36 sites
SCF iter   1: F=-301733.538849 eV  dr2=6.39e2  M=0.146 μB ∫|m|=1.755 μB
SCF iter   2: F=-299310.193349 eV  dr2=2.84e3  M=0.432 μB ∫|m|=1.317 μB
SCF iter  10: F=-302353.516682 eV  dr2=2.46e0  M=8.000 μB ∫|m|=8.199 μB
SCF iter  18: F=-302356.204831 eV  dr2=1.31e-7  M=8.000 μB ∫|m|=8.282 μB
SCF converged after 18 iterations
Magnetization: 8.0000 μB (312.0000 up, 304.0000 down)
Absolute magnetization: 8.2638 μB (∫|ρ↑−ρ↓|, with the PAW one-centre terms)
E sigma→0 (E₀):  -302356.204831 eV

Our DFT code, spin-polarised r²SCAN+U with U in eV of Ho 3.92 (matched to HSE06), polymorph F1 (state F1-1), seeded moments: nominal charges (some lines and columns)
Crystal: 36 atoms, lattice volume = 1697.479 Å³
Starting moments: Σ|m| = 7.6 μB on 2 of 36 sites
SCF iter   1: dr2=6.57e2  M=0.147 μB ∫|m|=1.688 μB
SCF iter   2: dr2=2.85e3  M=0.407 μB ∫|m|=1.236 μB
SCF iter  35: F=-302352.744724 eV  dr2=1.08e-5  M=8.000 μB ∫|m|=8.100 μB
SCF iter  69: F=-302352.742942 eV  dr2=9.41e-7  M=8.000 μB ∫|m|=8.099 μB
SCF converged after 69 iterations
Magnetization: 8.0000 μB (312.0000 up, 304.0000 down)
Absolute magnetization: 8.0835 μB (∫|ρ↑−ρ↓|, with the PAW one-centre terms)
E sigma→0 (E₀):  -302352.742942 eV

Our DFT code, spin-polarised r²SCAN+U with U in eV of Ho 3.92 (matched to HSE06), polymorph F1 (state F1-1), seeded moments: last state (some lines and columns)
Crystal: 36 atoms, lattice volume = 1697.479 Å³
Starting moments: Σ|m| = 7.89 μB on 2 of 36 sites
SCF iter   1: dr2=6.58e2  M=0.152 μB ∫|m|=1.726 μB
SCF iter   2: dr2=2.85e3  M=0.406 μB ∫|m|=1.271 μB
SCF iter   8: dr2=2.64e-2  M=8.000 μB ∫|m|=8.317 μB
SCF iter  14: F=-302355.914057 eV  dr2=1.30e-6  M=8.000 μB ∫|m|=8.325 μB
SCF converged after 14 iterations
Magnetization: 8.0000 μB (312.0000 up, 304.0000 down)
Absolute magnetization: 8.3093 μB (∫|ρ↑−ρ↓|, with the PAW one-centre terms)
E sigma→0 (E₀):  -302355.914057 eV

Our DFT code, spin-polarised r²SCAN+U with U in eV of Ho 4.04 (matched to HSE06), polymorph F2 (state F2-1), seeded moments: free atoms (some lines and columns)
Crystal: 36 atoms, lattice volume = 1779.620 Å³
Starting moments: Σ|m| = 8 μB on 2 of 36 sites
SCF iter   1: F=-301724.167023 eV  dr2=6.59e2  M=0.037 μB ∫|m|=1.764 μB
SCF iter   2: F=-298956.180264 eV  dr2=3.34e3  M=0.218 μB ∫|m|=0.590 μB
SCF iter  44: F=-302355.416176 eV  dr2=1.25e-2  M=8.000 μB ∫|m|=8.300 μB
SCF iter  87: F=-302355.745261 eV  dr2=2.58e-7  M=8.000 μB ∫|m|=8.305 μB
SCF converged after 87 iterations
Magnetization: 8.0000 μB (312.0000 up, 304.0000 down)
Absolute magnetization: 8.2872 μB (∫|ρ↑−ρ↓|, with the PAW one-centre terms)
E sigma→0 (E₀):  -302355.745261 eV

Our DFT code, spin-polarised r²SCAN+U with U in eV of Ho 4.04 (matched to HSE06), polymorph F2 (state F2-1), seeded moments: nominal charges (some lines and columns)
Crystal: 36 atoms, lattice volume = 1779.620 Å³
Starting moments: Σ|m| = 7.6 μB on 2 of 36 sites
SCF iter   1: dr2=6.59e2  M=0.035 μB ∫|m|=1.677 μB
SCF iter   2: dr2=3.34e3  M=0.210 μB ∫|m|=0.570 μB
SCF iter  37: F=-302352.336743 eV  dr2=3.70e-6  M=8.000 μB ∫|m|=8.114 μB
SCF iter  72: F=-302352.336267 eV  dr2=9.99e-7  M=8.000 μB ∫|m|=8.113 μB
SCF converged after 72 iterations
Magnetization: 8.0000 μB (312.0000 up, 304.0000 down)
Absolute magnetization: 8.0980 μB (∫|ρ↑−ρ↓|, with the PAW one-centre terms)
E sigma→0 (E₀):  -302352.336267 eV

Our DFT code, spin-polarised r²SCAN+U with U in eV of Ho 4.04 (matched to HSE06), polymorph F2 (state F2-1), seeded moments: last state (some lines and columns)
Crystal: 36 atoms, lattice volume = 1779.620 Å³
Starting moments: Σ|m| = 7.87 μB on 2 of 36 sites
SCF iter   1: dr2=6.60e2  M=0.036 μB ∫|m|=1.735 μB
SCF iter   2: dr2=3.34e3  M=0.226 μB ∫|m|=0.593 μB
SCF iter   8: dr2=3.02e-2  M=8.000 μB ∫|m|=8.290 μB
SCF iter  14: F=-302355.749009 eV  dr2=2.33e-6  M=8.000 μB ∫|m|=8.301 μB
SCF converged after 14 iterations
Magnetization: 8.0000 μB (312.0000 up, 304.0000 down)
Absolute magnetization: 8.2836 μB (∫|ρ↑−ρ↓|, with the PAW one-centre terms)
E sigma→0 (E₀):  -302355.749009 eV

Our DFT code, spin-polarised r²SCAN+U with U in eV of Ho 4.06 (matched to HSE06), polymorph S10, seeded moments: free atoms (some lines and columns)
Crystal: 36 atoms, lattice volume = 1774.329 Å³
Starting moments: Σ|m| = 8 μB on 2 of 36 sites
SCF iter   1: F=-301730.963507 eV  dr2=6.52e2  M=0.115 μB ∫|m|=1.729 μB
SCF iter   2: F=-298967.803433 eV  dr2=3.32e3  M=0.284 μB ∫|m|=0.628 μB
SCF iter  30: F=-302355.775111 eV  dr2=7.92e-6  M=8.000 μB ∫|m|=8.301 μB
SCF iter  59: F=-302355.813046 eV  dr2=1.53e-7  M=8.000 μB ∫|m|=8.314 μB
SCF converged after 59 iterations
Magnetization: 8.0000 μB (312.0000 up, 304.0000 down)
Absolute magnetization: 8.2954 μB (∫|ρ↑−ρ↓|, with the PAW one-centre terms)
E sigma→0 (E₀):  -302355.813046 eV

Our DFT code, spin-polarised r²SCAN+U with U in eV of Ho 4.06 (matched to HSE06), polymorph S10, seeded moments: nominal charges (some lines and columns)
Crystal: 36 atoms, lattice volume = 1774.329 Å³
Starting moments: Σ|m| = 7.6 μB on 2 of 36 sites
SCF iter   1: dr2=6.52e2  M=0.110 μB ∫|m|=1.634 μB
SCF iter   2: dr2=3.32e3  M=0.272 μB ∫|m|=0.604 μB
SCF iter  21: F=-302352.349197 eV  dr2=3.41e-5  M=8.000 μB ∫|m|=8.116 μB
SCF iter  40: F=-302352.345811 eV  dr2=8.74e-7  M=8.000 μB ∫|m|=8.114 μB
SCF converged after 40 iterations
Magnetization: 8.0000 μB (312.0000 up, 304.0000 down)
Absolute magnetization: 8.0988 μB (∫|ρ↑−ρ↓|, with the PAW one-centre terms)
E sigma→0 (E₀):  -302352.345811 eV

Our DFT code, spin-polarised r²SCAN+U with U in eV of Ho 4.06 (matched to HSE06), polymorph S10, seeded moments: last state (some lines and columns)
Crystal: 36 atoms, lattice volume = 1774.329 Å³
Starting moments: Σ|m| = 7.87 μB on 2 of 36 sites
SCF iter   1: dr2=6.52e2  M=0.113 μB ∫|m|=1.701 μB
SCF iter   2: dr2=3.32e3  M=0.289 μB ∫|m|=0.629 μB
SCF iter   8: dr2=3.23e-2  M=8.000 μB ∫|m|=8.305 μB
SCF iter  14: F=-302355.812839 eV  dr2=2.29e-6  M=8.000 μB ∫|m|=8.313 μB
SCF converged after 14 iterations
Magnetization: 8.0000 μB (312.0000 up, 304.0000 down)
Absolute magnetization: 8.2950 μB (∫|ρ↑−ρ↓|, with the PAW one-centre terms)
E sigma→0 (E₀):  -302355.812839 eV

Our DFT code, spin-polarised r²SCAN+U with U in eV of Ho 4.1 (matched to HSE06), polymorph S15, seeded moments: free atoms (some lines and columns)
Crystal: 54 atoms, lattice volume = 2583.524 Å³
Starting moments: Σ|m| = 12 μB on 3 of 54 sites
SCF iter   1: F=-452617.590565 eV  dr2=9.36e2  M=0.176 μB ∫|m|=2.672 μB
SCF iter   2: F=-448959.906396 eV  dr2=4.26e3  M=0.906 μB ∫|m|=1.975 μB
SCF iter  15: F=-358164.891419 eV  dr2=1.08e5  M=0.304 μB ∫|m|=1.118 μB
SCF iter  29: F=-453531.028863 eV  dr2=3.16e-8  M=8.000 μB ∫|m|=9.154 μB
SCF converged after 29 iterations
Magnetization: 8.0000 μB (466.0000 up, 458.0000 down)
Absolute magnetization: 10.3268 μB (∫|ρ↑−ρ↓|, with the PAW one-centre terms)
E sigma→0 (E₀):  -453531.028863 eV

Our DFT code, spin-polarised r²SCAN+U with U in eV of Ho 4.1 (matched to HSE06), polymorph S15, seeded moments: nominal charges (some lines and columns)
Crystal: 54 atoms, lattice volume = 2583.524 Å³
Starting moments: Σ|m| = 11.4 μB on 3 of 54 sites
SCF iter   1: dr2=9.65e2  M=0.177 μB ∫|m|=2.471 μB
SCF iter   2: dr2=1.07e2  M=12.000 μB ∫|m|=13.100 μB
SCF iter  38: F=-453528.316378 eV  dr2=7.97e-5  M=12.000 μB ∫|m|=12.183 μB
SCF iter  74: F=-453528.312801 eV  dr2=2.09e-6  M=12.000 μB ∫|m|=12.180 μB
SCF converged after 74 iterations
Magnetization: 12.0000 μB (468.0000 up, 456.0000 down)
Absolute magnetization: 12.1577 μB (∫|ρ↑−ρ↓|, with the PAW one-centre terms)
E sigma→0 (E₀):  -453528.312801 eV

Our DFT code, spin-polarised r²SCAN+U with U in eV of Ho 4.1 (matched to HSE06), polymorph S15, seeded moments: last state (some lines and columns)
Crystal: 54 atoms, lattice volume = 2583.524 Å³
Starting moments: Σ|m| = 11.8 μB on 3 of 54 sites
SCF iter   1: dr2=9.66e2  M=0.183 μB ∫|m|=2.558 μB
SCF iter   2: dr2=4.28e3  M=0.909 μB ∫|m|=1.903 μB
SCF iter   9: dr2=2.29e-1  M=12.000 μB ∫|m|=12.439 μB
SCF iter  17: F=-453533.495883 eV  dr2=2.48e-7  M=12.000 μB ∫|m|=12.450 μB
SCF converged after 17 iterations
Magnetization: 12.0000 μB (468.0000 up, 456.0000 down)
Absolute magnetization: 12.4232 μB (∫|ρ↑−ρ↓|, with the PAW one-centre terms)
E sigma→0 (E₀):  -453533.495883 eV

Our DFT code, spin-polarised r²SCAN+U with U in eV of Ho 4.1 (matched to HSE06), polymorph S18, seeded moments: free atoms (some lines and columns)
Crystal: 36 atoms, lattice volume = 1696.085 Å³
Starting moments: Σ|m| = 8 μB on 2 of 36 sites
SCF iter   1: F=-301732.600991 eV  dr2=6.40e2  M=0.129 μB ∫|m|=1.753 μB
SCF iter   2: F=-299314.939860 eV  dr2=2.83e3  M=0.439 μB ∫|m|=1.329 μB
SCF iter   9: F=-302339.207440 eV  dr2=1.44e1  M=6.860 μB ∫|m|=7.229 μB
SCF iter  17: F=-302356.189985 eV  dr2=5.63e-8  M=8.000 μB ∫|m|=8.290 μB
SCF converged after 17 iterations
Magnetization: 8.0000 μB (312.0000 up, 304.0000 down)
Absolute magnetization: 8.2714 μB (∫|ρ↑−ρ↓|, with the PAW one-centre terms)
E sigma→0 (E₀):  -302356.189985 eV

Our DFT code, spin-polarised r²SCAN+U with U in eV of Ho 4.1 (matched to HSE06), polymorph S18, seeded moments: nominal charges (some lines and columns)
Crystal: 36 atoms, lattice volume = 1696.085 Å³
Starting moments: Σ|m| = 7.6 μB on 2 of 36 sites
SCF iter   1: dr2=6.58e2  M=0.128 μB ∫|m|=1.680 μB
SCF iter   2: dr2=2.85e3  M=0.436 μB ∫|m|=1.246 μB
SCF iter  24: F=-302352.690062 eV  dr2=2.27e-5  M=8.000 μB ∫|m|=8.120 μB
SCF iter  47: F=-302352.688195 eV  dr2=9.68e-7  M=8.000 μB ∫|m|=8.120 μB
SCF converged after 47 iterations
Magnetization: 8.0000 μB (312.0000 up, 304.0000 down)
Absolute magnetization: 8.1046 μB (∫|ρ↑−ρ↓|, with the PAW one-centre terms)
E sigma→0 (E₀):  -302352.688195 eV

Our DFT code, spin-polarised r²SCAN+U with U in eV of Ho 4.1 (matched to HSE06), polymorph S18, seeded moments: last state (some lines and columns)
Crystal: 36 atoms, lattice volume = 1696.085 Å³
Starting moments: Σ|m| = 7.86 μB on 2 of 36 sites
SCF iter   1: dr2=6.59e2  M=0.132 μB ∫|m|=1.728 μB
SCF iter   2: dr2=2.85e3  M=0.442 μB ∫|m|=1.285 μB
SCF iter   8: dr2=2.99e-2  M=8.000 μB ∫|m|=8.278 μB
SCF iter  14: F=-302356.189978 eV  dr2=2.20e-6  M=8.000 μB ∫|m|=8.289 μB
SCF converged after 14 iterations
Magnetization: 8.0000 μB (312.0000 up, 304.0000 down)
Absolute magnetization: 8.2710 μB (∫|ρ↑−ρ↓|, with the PAW one-centre terms)
E sigma→0 (E₀):  -302356.189978 eV

Our DFT code, spin-polarised r²SCAN+U with U in eV of Ho 4.06 (matched to HSE06), polymorph S2, seeded moments: free atoms (some lines and columns)
Crystal: 36 atoms, lattice volume = 1666.368 Å³
Starting moments: Σ|m| = 8 μB on 2 of 36 sites
SCF iter   1: F=-301761.798548 eV  dr2=6.15e2  M=0.182 μB ∫|m|=1.730 μB
SCF iter   2: F=-299250.032645 eV  dr2=2.92e3  M=0.592 μB ∫|m|=1.079 μB
SCF iter  25: F=-302356.002366 eV  dr2=8.41e-5  M=8.000 μB ∫|m|=8.290 μB
SCF iter  49: F=-302356.039527 eV  dr2=2.82e-7  M=8.000 μB ∫|m|=8.304 μB
SCF converged after 49 iterations
Magnetization: 8.0000 μB (312.0000 up, 304.0000 down)
Absolute magnetization: 8.2856 μB (∫|ρ↑−ρ↓|, with the PAW one-centre terms)
E sigma→0 (E₀):  -302356.039527 eV

Our DFT code, spin-polarised r²SCAN+U with U in eV of Ho 4.06 (matched to HSE06), polymorph S2, seeded moments: nominal charges (some lines and columns)
Crystal: 36 atoms, lattice volume = 1666.368 Å³
Starting moments: Σ|m| = 7.6 μB on 2 of 36 sites
SCF iter   1: dr2=6.14e2  M=0.179 μB ∫|m|=1.644 μB
SCF iter   2: dr2=2.92e3  M=0.554 μB ∫|m|=1.038 μB
SCF iter  26: F=-302352.582479 eV  dr2=2.01e-5  M=8.000 μB ∫|m|=8.112 μB
SCF iter  50: F=-302352.580994 eV  dr2=1.93e-6  M=8.000 μB ∫|m|=8.111 μB
SCF converged after 50 iterations
Magnetization: 8.0000 μB (312.0000 up, 304.0000 down)
Absolute magnetization: 8.0952 μB (∫|ρ↑−ρ↓|, with the PAW one-centre terms)
E sigma→0 (E₀):  -302352.580994 eV

Our DFT code, spin-polarised r²SCAN+U with U in eV of Ho 4.06 (matched to HSE06), polymorph S2, seeded moments: last state (some lines and columns)
Crystal: 36 atoms, lattice volume = 1666.368 Å³
Starting moments: Σ|m| = 7.86 μB on 2 of 36 sites
SCF iter   1: dr2=6.15e2  M=0.184 μB ∫|m|=1.701 μB
SCF iter   2: dr2=2.92e3  M=0.590 μB ∫|m|=1.070 μB
SCF iter  11: F=-302355.882197 eV  dr2=3.16e-1  M=8.000 μB ∫|m|=8.313 μB
SCF iter  20: F=-302356.040730 eV  dr2=9.87e-7  M=8.000 μB ∫|m|=8.304 μB
SCF converged after 20 iterations
Magnetization: 8.0000 μB (312.0000 up, 304.0000 down)
Absolute magnetization: 8.2856 μB (∫|ρ↑−ρ↓|, with the PAW one-centre terms)
E sigma→0 (E₀):  -302356.040730 eV

Our DFT code, spin-polarised r²SCAN+U with U in eV of Ho 4.07 (matched to HSE06), polymorph S6, seeded moments: free atoms (some lines and columns)
Crystal: 54 atoms, lattice volume = 2548.463 Å³
Starting moments: Σ|m| = 12 μB on 3 of 54 sites
SCF iter   1: F=-452575.305531 eV  dr2=1.00e3  M=0.096 μB ∫|m|=2.670 μB
SCF iter   2: F=-448498.806535 eV  dr2=4.93e3  M=0.251 μB ∫|m|=0.846 μB
SCF iter  30: F=-453533.362609 eV  dr2=2.09e-1  M=12.000 μB ∫|m|=12.464 μB
SCF iter  59: F=-453533.821393 eV  dr2=4.52e-7  M=12.000 μB ∫|m|=12.447 μB
SCF converged after 59 iterations
Magnetization: 12.0000 μB (468.0000 up, 456.0000 down)
Absolute magnetization: 12.4198 μB (∫|ρ↑−ρ↓|, with the PAW one-centre terms)
E sigma→0 (E₀):  -453533.821393 eV

Our DFT code, spin-polarised r²SCAN+U with U in eV of Ho 4.07 (matched to HSE06), polymorph S6, seeded moments: nominal charges (some lines and columns)
Crystal: 54 atoms, lattice volume = 2548.463 Å³
Starting moments: Σ|m| = 11.4 μB on 3 of 54 sites
SCF iter   1: dr2=1.00e3  M=0.091 μB ∫|m|=2.560 μB
SCF iter   2: dr2=4.93e3  M=0.259 μB ∫|m|=0.830 μB
SCF iter  24: F=-453528.667785 eV  dr2=1.90e-5  M=12.000 μB ∫|m|=12.166 μB
SCF iter  46: F=-453528.664612 eV  dr2=1.69e-6  M=12.000 μB ∫|m|=12.165 μB
SCF converged after 46 iterations
Magnetization: 12.0000 μB (468.0000 up, 456.0000 down)
Absolute magnetization: 12.1420 μB (∫|ρ↑−ρ↓|, with the PAW one-centre terms)
E sigma→0 (E₀):  -453528.664612 eV

Our DFT code, spin-polarised r²SCAN+U with U in eV of Ho 4.07 (matched to HSE06), polymorph S6, seeded moments: last state (some lines and columns)
Crystal: 54 atoms, lattice volume = 2548.463 Å³
Starting moments: Σ|m| = 11.8 μB on 3 of 54 sites
SCF iter   1: dr2=1.00e3  M=0.095 μB ∫|m|=2.625 μB
SCF iter   2: dr2=4.93e3  M=0.250 μB ∫|m|=0.839 μB
SCF iter   8: dr2=6.26e-2  M=12.000 μB ∫|m|=12.433 μB
SCF iter  14: F=-453533.762892 eV  dr2=4.30e-6  M=12.000 μB ∫|m|=12.448 μB
SCF converged after 14 iterations
Magnetization: 12.0000 μB (468.0000 up, 456.0000 down)
Absolute magnetization: 12.4212 μB (∫|ρ↑−ρ↓|, with the PAW one-centre terms)
E sigma→0 (E₀):  -453533.762892 eV

Our DFT code, spin-polarised r²SCAN+U with U in eV of Ho 4.09 (matched to HSE06), polymorph S8, seeded moments: free atoms (some lines and columns)
Crystal: 36 atoms, lattice volume = 1704.889 Å³
Starting moments: Σ|m| = 8 μB on 2 of 36 sites
SCF iter   1: F=-301682.147482 eV  dr2=7.07e2  M=0.000 μB ∫|m|=1.810 μB
SCF iter   2: F=-301887.392270 eV  dr2=4.24e2  M=13.913 μB ∫|m|=14.671 μB
SCF iter  40: F=-302355.507779 eV  dr2=8.15e-2  M=8.000 μB ∫|m|=8.286 μB
SCF iter  78: F=-302355.766621 eV  dr2=3.96e-7  M=8.000 μB ∫|m|=8.294 μB
SCF converged after 78 iterations
Magnetization: 8.0000 μB (312.0000 up, 304.0000 down)
Absolute magnetization: 8.2777 μB (∫|ρ↑−ρ↓|, with the PAW one-centre terms)
E sigma→0 (E₀):  -302355.766621 eV

Our DFT code, spin-polarised r²SCAN+U with U in eV of Ho 4.09 (matched to HSE06), polymorph S8, seeded moments: nominal charges (some lines and columns)
Crystal: 36 atoms, lattice volume = 1704.889 Å³
Starting moments: Σ|m| = 7.6 μB on 2 of 36 sites
SCF iter   1: dr2=7.06e2  M=0.000 μB ∫|m|=1.721 μB
SCF iter   2: dr2=3.29e3  M=0.230 μB ∫|m|=0.576 μB
SCF iter  15: F=-302352.418689 eV  dr2=3.25e-4  M=8.000 μB ∫|m|=8.136 μB
SCF iter  29: F=-302352.420329 eV  dr2=1.82e-6  M=8.000 μB ∫|m|=8.129 μB
SCF converged after 29 iterations
Magnetization: 8.0000 μB (312.0000 up, 304.0000 down)
Absolute magnetization: 8.1137 μB (∫|ρ↑−ρ↓|, with the PAW one-centre terms)
E sigma→0 (E₀):  -302352.420329 eV

Our DFT code, spin-polarised r²SCAN+U with U in eV of Ho 4.09 (matched to HSE06), polymorph S8, seeded moments: last state (some lines and columns)
Crystal: 36 atoms, lattice volume = 1704.889 Å³
Starting moments: Σ|m| = 7.86 μB on 2 of 36 sites
SCF iter   1: dr2=7.07e2  M=0.000 μB ∫|m|=1.775 μB
SCF iter   2: dr2=3.29e3  M=0.240 μB ∫|m|=0.592 μB
SCF iter   8: dr2=4.70e-2  M=8.000 μB ∫|m|=8.283 μB
SCF iter  14: F=-302355.937464 eV  dr2=3.20e-6  M=8.000 μB ∫|m|=8.295 μB
SCF converged after 14 iterations
Magnetization: 8.0000 μB (312.0000 up, 304.0000 down)
Absolute magnetization: 8.2766 μB (∫|ρ↑−ρ↓|, with the PAW one-centre terms)
E sigma→0 (E₀):  -302355.937464 eV
